# A search for the first reaction for S1: Ce3Tl2Zn2O9

Its self-consistent runs, the preliminary ones and those for corrections included. Energies and band edges depend on the cutoff and k-points, and different programs and functionals share no zero
| Program | Functional | Cutoff (eV) | Cell | Å³/atom | k-points | Energy (eV) | Pressure (GPa) | Largest force (eV/Å) |
| --- | --- | --- | --- | --- | --- | --- | --- | --- |
| VASP | r2scan+rvv10 (spin) | 500 | Ce1O2 | 13.376 | 10 | −53.44395 |  | 0.0000 |
| VASP | r2scan+rvv10 | 600 | Ce1O2 | 13.320 | 8 | −53.45050 | −0.011 | 0.0000 |
| VASP | r2scan+rvv10 | 600 | Ce1O2 | 13.320 | 29 | −53.45073 | −0.040 | 0.0000 |
| VASP | r2scan+rvv10 (spin) | 500 | Tl4O2 | 23.968 | 8 | −226.03587 |  | 0.0510 |
| VASP | r2scan+rvv10 | 600 | Tl4O2 | 22.494 | 8 | −226.08005 | −0.036 | 0.0065 |
| VASP | r2scan+rvv10 | 600 | Tl4O2 | 22.494 | 21 | −226.05243 | 0.112 | 0.0413 |
| VASP | r2scan+rvv10 (spin) | 500 | Zn2O2 | 11.788 | 21 | −35.15906 |  | 0.0176 |
| VASP | r2scan+rvv10 | 600 | Zn2O2 | 11.757 | 10 | −35.15202 | −0.087 | 0.0009 |
| VASP | r2scan+rvv10 | 600 | Zn2O2 | 11.757 | 48 | −35.15797 | −0.015 | 0.0007 |
| VASP | r2scan+rvv10 | 600 | O1H2 | 650.000 | 1 | −15.06425 | −0.002 | 0.0013 |
| VASP | r2scan+rvv10 | 600 | O1H2 | 650.000 | 1 | −15.06427 | −0.002 | 0.0012 |
| VASP | r2scan+rvv10 (spin) | 500 | H24O12 | 7.553 | 6 | −189.25167 |  | 0.1471 |
| VASP | r2scan+rvv10 | 600 | H24O12 | 7.623 | 6 | −189.36404 | 0.038 | 0.0118 |
| VASP | r2scan+rvv10 | 600 | H24O12 | 7.623 | 16 | −189.36405 | −0.232 | 0.0119 |
| VASP | r2scan+rvv10 (spin) | 500 | H24O12 | 7.799 | 6 | −189.14530 |  | 0.1302 |
| VASP | r2scan+rvv10 | 600 | H24O12 | 7.701 | 6 | −189.29033 | 0.054 | 0.0072 |
| VASP | r2scan+rvv10 | 600 | H24O12 | 7.701 | 18 | −189.29000 | −0.189 | 0.0077 |
| VASP | r2scan+rvv10 (spin) | 500 | H8O4 | 6.227 | 12 | −63.04217 |  | 0.1829 |
| VASP | r2scan+rvv10 | 600 | H8O4 | 6.065 | 12 | −63.09342 | 0.128 | 0.0228 |
| VASP | r2scan+rvv10 | 600 | H8O4 | 6.065 | 40 | −63.09322 | −0.156 | 0.0229 |
| VASP | r2scan+rvv10 (spin) | 500 | Tl2H2O2 | 17.075 | 20 | −128.81680 |  | 0.1647 |
| VASP | r2scan+rvv10 | 600 | Tl2H2O2 | 15.986 | 14 | −128.87626 | 0.007 | 0.0231 |
| VASP | r2scan+rvv10 | 600 | Tl2H2O2 | 15.981 | 15 | −128.87703 | −0.010 | 0.0090 |
| VASP | r2scan+rvv10 | 600 | Tl2H2O2 | 15.981 | 65 | −128.87309 | −0.043 | 0.0083 |
